# A shear to the peak of the stress for F1-1: Na2Li3In2Cu3Ag2Sn4S2O12

Its self-consistent runs, the preliminary ones and those for corrections included. Energies and band edges depend on the cutoff and k-points, and different programs and functionals share no zero. A gap that is reported also takes in k-points off these meshes
| Program | Functional | Cutoff (eV) | Cell | Å³/atom | k-points | Energy (eV) | Band edges on its mesh (eV) | Pressure (GPa) | Largest force (eV/Å) |
| --- | --- | --- | --- | --- | --- | --- | --- | --- | --- |
| Our DFT code | r2scan+rvv10 | 500 | Na2Li3Ag2Cu3In2Sn4O12S2 | 14.077 | 26 | −82693.80006 | 9.1704 9.8615 | 0.001 | 0.0027 |
| Our DFT code | r2scan+rvv10 | 500 | Na2Li3Ag2Cu3In2Sn4O12S2 | 14.077 | 52 | −82693.79966 | 9.1705 9.8615 | 0.001 | 0.0032 |
| Our DFT code | r2scan+rvv10 | 500 | Na2Li3Ag2Cu3In2Sn4O12S2 | 14.077 | 50 | −82693.80015 | 9.1703 9.9007 | 0.001 | 0.0027 |
| Our DFT code | r2scan+rvv10 | 500 | Na2Li3Ag2Cu3In2Sn4O12S2 | 14.077 | 43 | −82693.79523 | 9.1563 9.9311 | 0.031 | 0.0011 |
| Our DFT code | r2scan+rvv10 | 500 | Na2Li3Ag2Cu3In2Sn4O12S2 | 14.218 | 43 | −82693.77599 | 8.9908 9.7814 | −0.836 | 0.0021 |
| Our DFT code | r2scan+rvv10 | 500 | Na2Li3Ag2Cu3In2Sn4O12S2 | 14.218 | 43 | −82693.77393 | 9.0362 9.7750 | −0.829 | 0.0018 |
| Our DFT code | r2scan+rvv10 | 500 | Na2Li3Ag2Cu3In2Sn4O12S2 | 14.218 | 43 | −82693.78158 | 9.0097 9.7618 | −0.580 | 0.0019 |
| Our DFT code | r2scan+rvv10 | 500 | Na2Li3Ag2Cu3In2Sn4O12S2 | 14.077 | 43 | −82693.78890 | 9.1609 9.9297 | 0.018 | 0.0006 |
| Our DFT code | r2scan+rvv10 | 500 | Na2Li3Ag2Cu3In2Sn4O12S2 | 14.077 | 43 | −82693.79145 | 9.1567 9.9249 | 0.052 | 0.0010 |
| Our DFT code | r2scan+rvv10 | 500 | Na2Li3Ag2Cu3In2Sn4O12S2 | 14.084 | 43 | −82693.79536 | 9.1470 9.9245 | −0.002 | 0.0010 |
| Our DFT code | r2scan+rvv10 | 500 | Na2Li3Ag2Cu3In2Sn4O12S2 | 14.103 | 43 | −82693.72436 | 9.0832 9.9011 | 0.013 | 0.0014 |
| Our DFT code | r2scan+rvv10 | 500 | Na2Li3Ag2Cu3In2Sn4O12S2 | 14.107 | 43 | −82693.72440 | 9.0792 9.8947 | 0.002 | 0.0007 |
| Our DFT code | r2scan+rvv10 | 500 | Na2Li3Ag2Cu3In2Sn4O12S2 | 14.138 | 43 | −82693.50258 | 9.0550 9.8508 | 0.090 | 0.0020 |
| Our DFT code | r2scan+rvv10 | 500 | Na2Li3Ag2Cu3In2Sn4O12S2 | 14.163 | 43 | −82693.50309 | 9.0334 9.8219 | 0.008 | 0.0012 |
| Our DFT code | r2scan+rvv10 | 500 | Na2Li3Ag2Cu3In2Sn4O12S2 | 14.218 | 43 | −82693.15428 | 9.0040 9.7420 | 0.097 | 0.0012 |
| Our DFT code | r2scan+rvv10 | 500 | Na2Li3Ag2Cu3In2Sn4O12S2 | 14.246 | 43 | −82693.15481 | 8.9785 9.7079 | 0.009 | 0.0016 |
| Our DFT code | r2scan+rvv10 | 500 | Na2Li3Ag2Cu3In2Sn4O12S2 | 14.330 | 43 | −82693.04351 | 8.6055 9.5429 | 0.346 | 0.0077 |
| Our DFT code | r2scan+rvv10 | 500 | Na2Li3Ag2Cu3In2Sn4O12S2 | 14.421 | 43 | −82693.08482 | 8.5211 9.4322 | 0.011 | 0.0081 |
| Our DFT code | r2scan+rvv10 | 500 | Na2Li3Ag2Cu3In2Sn4O12S2 | 14.477 | 43 | −82693.10479 | 8.4745 9.3435 | −0.237 | 0.0099 |
| Our DFT code | r2scan+rvv10 | 500 | Na2Li3Ag2Cu3In2Sn4O12S2 | 14.438 | 43 | −82693.10841 | 8.5108 9.3786 | −0.116 | 0.0079 |
| Our DFT code | r2scan+rvv10 | 500 | Na2Li3Ag2Cu3In2Sn4O12S2 | 14.407 | 43 | −82693.10904 | 8.5416 9.4082 | 0.001 | 0.0097 |
| Our DFT code | r2scan+rvv10 | 500 | Na2Li3Ag2Cu3In2Sn4O12S2 | 14.408 | 43 | −82693.10902 | 8.5380 9.4083 | 0.017 | 0.0123 |
| Our DFT code | r2scan+rvv10 | 500 | Na2Li3Ag2Cu3In2Sn4O12S2 | 14.411 | 43 | −82693.10904 | 8.5360 9.4060 | −0.001 | 0.0088 |
| Our DFT code | r2scan+rvv10 | 500 | Na2Li3Ag2Cu3In2Sn4O12S2 | 14.411 | 43 | −82693.10908 | 8.5354 9.4049 | −0.009 | 0.0105 |
| Our DFT code | r2scan+rvv10 | 500 | Na2Li3Ag2Cu3In2Sn4O12S2 | 14.409 | 43 | −82693.10906 | 8.5373 9.4076 | 0.009 | 0.0100 |
| Our DFT code | r2scan+rvv10 | 500 | Na2Li3Ag2Cu3In2Sn4O12S2 | 14.411 | 43 | −82693.10906 | 8.5361 9.4060 | −0.001 | 0.0101 |
| Our DFT code | r2scan+rvv10 | 500 | Na2Li3Ag2Cu3In2Sn4O12S2 | 14.205 | 43 | −82693.34353 | 9.0056 9.7663 | 0.004 | 0.0016 |
| Our DFT code | r2scan+rvv10 | 500 | Na2Li3Ag2Cu3In2Sn4O12S2 | 14.288 | 43 | −82692.93929 | 8.9488 9.6468 | 0.016 | 0.0065 |
| Our DFT code | r2scan+rvv10 | 500 | Na2Li3Ag2Cu3In2Sn4O12S2 | 14.295 | 43 | −82692.93903 | 8.9421 9.6387 | 0.000 | 0.0104 |
| Our DFT code | r2scan+rvv10 | 500 | Na2Li3Ag2Cu3In2Sn4O12S2 | 14.271 | 43 | −82693.05008 | 8.9601 9.6727 | −0.005 | 0.0051 |
| Our DFT code | r2scan+rvv10 | 500 | Na2Li3Ag2Cu3In2Sn4O12S2 | 14.319 | 43 | −82692.82251 | 8.9210 9.6040 | −0.000 | 0.0047 |
| Our DFT code | r2scan+rvv10 | 500 | Na2Li3Ag2Cu3In2Sn4O12S2 | 14.324 | 43 | −82692.82230 | 8.9156 9.5970 | 0.008 | 0.0110 |
